# Ordering by a cluster expansion and Monte Carlo: Mg5Zn4O2F14

DFT here is VASP in r²SCAN+rVV10.

## The cells

The lattice of Mg5Zn4O2F14 (F3), in its primitive cell (Å, degrees and fractional coordinates), with the shared sites' fillings Mg 0.556, Zn 0.444
P1; a 4.656, b 6.195, c 19.459, α 85.4, β 88.8, γ 90.0
F 0.549 0.115 0.589
Mg/Zn 0.750 0.184 0.344
Mg/Zn 0.767 0.239 0.106
Mg/Zn 0.787 0.799 0.869
Mg/Zn 0.801 0.128 0.509
Mg/Zn 0.262 0.863 0.613
Mg/Zn 0.306 0.905 0.440
Mg/Zn 0.254 0.959 0.225
Mg/Zn 0.276 0.019 0.987
Mg/Zn 0.299 0.081 0.749
F 0.984 0.920 0.379
F 0.044 0.199 0.268
F 0.075 0.257 0.034
F 0.479 0.781 0.942
F 0.088 0.816 0.796
O 0.058 0.885 0.523
F 0.534 0.939 0.303
F 0.963 0.977 0.152
F 0.982 0.039 0.915
F 0.051 0.103 0.665
F 0.549 0.623 0.588
O 0.532 0.161 0.434
F 0.463 0.219 0.180
F 0.571 0.000 0.060
F 0.473 0.840 0.702
F 0.479 0.280 0.941
Mg/Zn 0.751 0.675 0.344
Mg/Zn 0.767 0.740 0.106
Mg/Zn 0.785 0.299 0.868
Mg/Zn 0.801 0.649 0.509
Mg/Zn 0.291 0.402 0.456
Mg/Zn 0.818 0.358 0.632
Mg/Zn 0.255 0.460 0.224
Mg/Zn 0.276 0.519 0.987
Mg/Zn 0.299 0.577 0.749
F 0.001 0.421 0.382
F 0.044 0.698 0.268
F 0.073 0.758 0.033
F 0.588 0.059 0.823
F 0.087 0.318 0.793
O 0.998 0.383 0.530
F 0.546 0.441 0.300
F 0.963 0.478 0.151
F 0.981 0.536 0.915
F 0.052 0.596 0.666
F 0.532 0.340 0.708
O 0.533 0.653 0.434
F 0.464 0.722 0.180
F 0.570 0.501 0.061
F 0.587 0.561 0.823

The last line of VASP's OSZICAR on the fine mesh, in eV for the primitive cell
F3-1, 50 atoms: 1 F= -.36970425E+03 E0= -.36970425E+03  d E =-.259302E-20
F3-11, 50 atoms: 1 F= -.36950802E+03 E0= -.36950802E+03  d E =-.581568E-25
F3-34, 50 atoms: 1 F= -.36943027E+03 E0= -.36943027E+03  d E =-.944185E-33
F3-148, 50 atoms: 1 F= -.36928078E+03 E0= -.36928078E+03  d E =-.270211E-15
O5, 50 atoms: 1 F= -.36925280E+03 E0= -.36925280E+03  d E =-.323177E-22
O6, 50 atoms: 1 F= -.36910707E+03 E0= -.36910707E+03  d E =-.876890E-17
O7, 50 atoms: 1 F= -.36880504E+03 E0= -.36880504E+03  d E =-.156713E-24
O8, 50 atoms: 1 F= -.36877523E+03 E0= -.36877523E+03  d E =-.415639E-24
O9, 50 atoms: 1 F= -.36829970E+03 E0= -.36829970E+03  d E =-.390376E-27
O10, 50 atoms: 1 F= -.36828812E+03 E0= -.36828812E+03  d E =-.124417E-21
O11, 50 atoms: 1 F= -.36818041E+03 E0= -.36818041E+03  d E =-.295396E-17
O12, 50 atoms: 1 F= -.36809457E+03 E0= -.36809457E+03  d E =-.108888E-23
O13, 50 atoms: 1 F= -.36791417E+03 E0= -.36791417E+03  d E =-.230886E-31
O14, 50 atoms: 1 F= -.36790787E+03 E0= -.36790787E+03  d E =-.397833E-18
O15, 50 atoms: 1 F= -.36784716E+03 E0= -.36784716E+03  d E =-.883982E-32
O16, 50 atoms: 1 F= -.36768510E+03 E0= -.36768510E+03  d E =-.402368E-24

Orderings in DFT, in meV per atom from the lowest. Those without an earlier name are named O with their rank
| Ordering | Atoms | Space group | Volume (Å³/atom) | Gap in r²SCAN+rVV10 (eV) | DFT | Predicted with it left out |
| --- | --- | --- | --- | --- | --- | --- |
| F3-1 | 50 | P1 | 11.03 | 2.436 | 0.00 | 0.24 |
| F3-11 | 50 | P1 | 11.03 | 2.513 | 3.92 | 3.95 |
| F3-34 | 50 | P1 | 11.04 | 2.518 | 5.48 | 5.22 |
| F3-148 | 50 | P1 | 11.05 | 2.591 | 8.47 | 8.17 |
| O5 | 50 | P1 | 11.05 | 2.597 | 9.03 | 8.98 |
| O6 | 50 | P1 | 11.06 | 2.658 | 11.94 | 12.23 |
| O7 | 50 | P1 | 11.07 | 2.786 | 17.98 | 18.34 |
| O8 | 50 | P1 | 11.07 | 2.784 | 18.58 | 18.86 |
| O9 | 50 | P1 | 11.07 | 3.029 | 28.09 | 27.77 |
| O10 | 50 | P1 | 11.09 | 3.022 | 28.32 | 27.72 |
| O11 | 50 | P1 | 11.09 | 3.039 | 30.48 | 30.35 |
| O12 | 50 | P1 | 11.10 | 3.057 | 32.19 | 32.31 |
| O13 | 50 | P1 | 11.08 | 3.116 | 35.80 | 35.73 |
| O14 | 50 | P1 | 11.12 | 3.123 | 35.93 | 36.28 |
| O15 | 50 | P1 | 11.11 | 3.178 | 37.14 | 36.88 |
| O16 | 50 | P1 | 11.12 | 3.215 | 40.38 | 40.79 |

## The lowest new orderings as DFT relaxed them

## Every temperature

Canonical Monte Carlo (mchammer), cooling 16 boxes of 6×6×2 cells with 1296 shared sites, for about 99 kept sweeps at each temperature. Energies are from the lowest ordering in DFT, and ± is the standard error over the boxes. Vibrations are left out. The random limit has 64.72 meV per atom (± 0.26 over refits, in its height over the lowest ordering's fitted energy), and an entropy of 0.2473 k per atom, from which the rest is integrated. Its error grows on cooling, and can take it below zero
| T (K) | Energy (meV/atom) | Heat capacity (k per shared site) | Entropy (k/atom) | Free energy (meV/atom) |
| --- | --- | --- | --- | --- |
| 40000 | 57.64 ± 0.09 | 0.005 ± 0.000 | 0.2463 | −791.27 |
| 16000 | 48.44 ± 0.06 | 0.028 ± 0.002 | 0.2416 | −284.68 |
| 9000 | 37.66 ± 0.07 | 0.076 ± 0.004 | 0.2307 | −141.30 |
| 6000 | 27.88 ± 0.06 | 0.132 ± 0.007 | 0.2150 | −83.28 |
| 4000 | 18.27 ± 0.08 | 0.154 ± 0.008 | 0.1917 | −47.83 |
| 3000 | 13.14 ± 0.03 | 0.145 ± 0.006 | 0.1744 | −31.94 |
| 2400 | 10.70 ± 0.04 | 0.115 ± 0.006 | 0.1638 | −23.17 |
| 2000 | 9.30 ± 0.03 | 0.105 ± 0.005 | 0.1563 | −17.64 |
| 1700 | 8.30 ± 0.02 | 0.105 ± 0.005 | 0.1500 | −13.67 |
| 1450 | 7.46 ± 0.02 | 0.124 ± 0.006 | 0.1438 | −10.50 |
| 1200 | 6.48 ± 0.02 | 0.144 ± 0.007 | 0.1351 | −7.49 |
| 1050 | 5.78 ± 0.02 | 0.156 ± 0.008 | 0.1279 | −5.79 |
| 900 | 4.91 ± 0.01 | 0.196 ± 0.007 | 0.1175 | −4.20 |
| 780 | 4.14 ± 0.01 | 0.210 ± 0.006 | 0.1068 | −3.04 |
| 746 | 3.91 ± 0.01 | 0.239 ± 0.006 | 0.1033 | −2.73 |
| 717 | 3.70 ± 0.01 | 0.221 ± 0.008 | 0.1000 | −2.47 |
| 680 | 3.44 ± 0.01 | 0.220 ± 0.006 | 0.0956 | −2.16 |
| 659 | 3.28 ± 0.01 | 0.249 ± 0.010 | 0.0928 | −1.99 |
| 631 | 3.07 ± 0.01 | 0.239 ± 0.007 | 0.0891 | −1.77 |
| 600 | 2.83 ± 0.01 | 0.245 ± 0.007 | 0.0846 | −1.54 |
| 573 | 2.62 ± 0.00 | 0.266 ± 0.009 | 0.0803 | −1.35 |
| 545 | 2.40 ± 0.01 | 0.264 ± 0.010 | 0.0757 | −1.16 |
| 520 | 2.21 ± 0.01 | 0.248 ± 0.007 | 0.0716 | −1.00 |
| 487 | 1.95 ± 0.00 | 0.241 ± 0.012 | 0.0655 | −0.80 |
| 450 | 1.66 ± 0.01 | 0.256 ± 0.014 | 0.0585 | −0.61 |
| 390 | 1.19 ± 0.01 | 0.212 ± 0.015 | 0.0455 | −0.34 |
| 340 | 0.86 ± 0.02 | 0.194 ± 0.026 | 0.0347 | −0.16 |
| 300 | 0.59 ± 0.01 | 0.130 ± 0.013 | 0.0249 | −0.06 |
| 260 | 0.41 ± 0.01 | 0.111 ± 0.014 | 0.0177 | 0.02 |
| 225 | 0.28 ± 0.01 | 0.071 ± 0.023 | 0.0113 | 0.06 |
| 195 | 0.20 ± 0.01 | 0.036 ± 0.006 | 0.0068 | 0.09 |
| 170 | 0.16 ± 0.01 | 0.015 ± 0.004 | 0.0043 | 0.10 |
| 145 | 0.13 ± 0.01 | 0.008 ± 0.003 | 0.0018 | 0.10 |
| 125 | 0.11 ± 0.01 | 0.005 ± 0.003 | 0.0005 | 0.11 |
| 105 | 0.09 ± 0.00 | 0.014 ± 0.008 | −0.0015 | 0.11 |
| 90 | 0.09 ± 0.00 | 0.001 ± 0.001 | −0.0022 | 0.10 |
| 75 | 0.09 ± 0.00 | 0.000 ± 0.000 | −0.0022 | 0.10 |
| 62 | 0.09 ± 0.00 | 0.000 ± 0.000 | −0.0023 | 0.10 |
| 50 | 0.09 ± 0.00 | 0.005 ± 0.005 | −0.0023 | 0.10 |
| 40 | 0.08 ± 0.00 | 0.000 ± 0.000 | −0.0029 | 0.09 |

Order of Mg/Zn in those boxes. α is the Warren–Cowley parameter of a shell, with its number of neighbours: negative where unlike neighbours are commoner than by chance. The strongest wave's share of the occupations' variance, and the correlation beyond a quarter of the box along each axis (a root mean square), are near 0 without long-range order. Both leave out the order that comes from each element's preference for kinds of site, which the next table has, so they are also 0 in a crystal that is fully ordered in that way
| T (K) | α at 3.12 Å (4.11) | α at 3.62 Å (5.78) | α at 4.05 Å (0.333) | α at 4.22 Å (0.222) | α at 4.60 Å (3.78) | Strongest wave | Far along a | Far along b | Far along c |
| --- | --- | --- | --- | --- | --- | --- | --- | --- | --- |
| 40000 | −0.007 | 0.011 | −0.016 | −0.022 | −0.002 | 0.043 | 0.03 | 0.03 | 0.03 |
| 16000 | 0.008 | 0.027 | −0.017 | −0.044 | 0.016 | 0.041 | 0.03 | 0.03 | 0.03 |
| 9000 | 0.054 | 0.053 | −0.025 | −0.107 | 0.046 | 0.039 | 0.03 | 0.03 | 0.03 |
| 6000 | 0.126 | 0.088 | −0.037 | −0.168 | 0.088 | 0.036 | 0.03 | 0.03 | 0.03 |
| 4000 | 0.240 | 0.135 | −0.046 | −0.264 | 0.154 | 0.032 | 0.02 | 0.02 | 0.02 |
| 3000 | 0.315 | 0.168 | −0.051 | −0.301 | 0.196 | 0.030 | 0.02 | 0.02 | 0.02 |
| 2400 | 0.365 | 0.199 | −0.031 | −0.302 | 0.235 | 0.028 | 0.02 | 0.02 | 0.02 |
| 2000 | 0.399 | 0.223 | −0.013 | −0.297 | 0.261 | 0.027 | 0.02 | 0.02 | 0.02 |
| 1700 | 0.433 | 0.249 | 0.026 | −0.279 | 0.292 | 0.026 | 0.02 | 0.02 | 0.02 |
| 1450 | 0.459 | 0.273 | 0.083 | −0.255 | 0.320 | 0.025 | 0.02 | 0.02 | 0.02 |
| 1200 | 0.500 | 0.307 | 0.167 | −0.221 | 0.360 | 0.023 | 0.02 | 0.02 | 0.02 |
| 1050 | 0.533 | 0.334 | 0.235 | −0.202 | 0.394 | 0.022 | 0.02 | 0.02 | 0.02 |
| 900 | 0.571 | 0.369 | 0.343 | −0.164 | 0.436 | 0.020 | 0.02 | 0.02 | 0.02 |
| 780 | 0.607 | 0.397 | 0.447 | −0.136 | 0.477 | 0.018 | 0.01 | 0.01 | 0.01 |
| 746 | 0.622 | 0.408 | 0.482 | −0.128 | 0.491 | 0.017 | 0.01 | 0.01 | 0.01 |
| 717 | 0.631 | 0.415 | 0.517 | −0.113 | 0.501 | 0.016 | 0.01 | 0.01 | 0.01 |
| 680 | 0.645 | 0.426 | 0.554 | −0.105 | 0.516 | 0.015 | 0.01 | 0.01 | 0.01 |
| 659 | 0.654 | 0.432 | 0.581 | −0.094 | 0.525 | 0.015 | 0.01 | 0.01 | 0.01 |
| 631 | 0.666 | 0.440 | 0.610 | −0.089 | 0.539 | 0.014 | 0.01 | 0.01 | 0.01 |
| 600 | 0.680 | 0.449 | 0.646 | −0.080 | 0.552 | 0.014 | 0.01 | 0.01 | 0.01 |
| 573 | 0.693 | 0.458 | 0.680 | −0.071 | 0.566 | 0.013 | 0.01 | 0.01 | 0.01 |
| 545 | 0.707 | 0.465 | 0.718 | −0.061 | 0.580 | 0.012 | 0.01 | 0.01 | 0.01 |
| 520 | 0.719 | 0.473 | 0.744 | −0.053 | 0.592 | 0.011 | 0.01 | 0.01 | 0.01 |
| 487 | 0.736 | 0.482 | 0.786 | −0.043 | 0.610 | 0.010 | 0.01 | 0.01 | 0.01 |
| 450 | 0.756 | 0.492 | 0.831 | −0.032 | 0.630 | 0.009 | 0.01 | 0.01 | 0.01 |
| 390 | 0.790 | 0.507 | 0.901 | −0.016 | 0.664 | 0.007 | 0.01 | 0.01 | 0.01 |
| 340 | 0.818 | 0.517 | 0.941 | −0.007 | 0.691 | 0.005 | 0.00 | 0.00 | 0.00 |
| 300 | 0.841 | 0.525 | 0.966 | −0.006 | 0.713 | 0.003 | 0.00 | 0.00 | 0.00 |
| 260 | 0.857 | 0.528 | 0.983 | −0.005 | 0.729 | 0.002 | 0.00 | 0.00 | 0.00 |
| 225 | 0.870 | 0.531 | 0.993 | −0.006 | 0.741 | 0.001 | 0.00 | 0.00 | 0.00 |
| 195 | 0.878 | 0.532 | 0.997 | −0.009 | 0.749 | 0.001 | 0.00 | 0.00 | 0.00 |
| 170 | 0.882 | 0.532 | 0.998 | −0.010 | 0.753 | 0.000 | 0.00 | 0.00 | 0.00 |
| 145 | 0.886 | 0.533 | 1.000 | −0.011 | 0.757 | 0.000 | 0.00 | 0.00 | 0.00 |
| 125 | 0.887 | 0.533 | 1.000 | −0.011 | 0.758 | 0.000 | 0.00 | 0.00 | 0.00 |
| 105 | 0.890 | 0.533 | 1.000 | −0.012 | 0.761 | 0.000 | 0.00 | 0.00 | 0.00 |
| 90 | 0.890 | 0.533 | 1.000 | −0.012 | 0.761 | 0.000 | 0.00 | 0.00 | 0.00 |
| 75 | 0.890 | 0.533 | 1.000 | −0.012 | 0.761 | 0.000 | 0.00 | 0.00 | 0.00 |
| 62 | 0.890 | 0.533 | 1.000 | −0.012 | 0.761 | 0.000 | 0.00 | 0.00 | 0.00 |
| 50 | 0.890 | 0.533 | 1.000 | −0.012 | 0.761 | 0.000 | 0.00 | 0.00 | 0.00 |
| 40 | 0.891 | 0.533 | 1.000 | −0.012 | 0.762 | 0.000 | 0.00 | 0.00 | 0.00 |

The three sizes side by side, as 4×4×1 / 6×4×2 / 6×6×2 cells, with about 1572 / 188 / 99 kept sweeps at each temperature. A larger box whose energy stays above a smaller one's may have fallen out of equilibrium, and its entropy is then too high
| T (K) | Energy (meV/atom) | Heat capacity (k per shared site) | Strongest wave of Mg/Zn |
| --- | --- | --- | --- |
| 40000 | 57.73 / 57.66 / 57.64 | 0.01 / 0.00 / 0.00 | 0.17 / 0.06 / 0.04 |
| 16000 | 48.30 / 48.53 / 48.44 | 0.03 / 0.03 / 0.03 | 0.16 / 0.06 / 0.04 |
| 9000 | 37.75 / 37.76 / 37.66 | 0.08 / 0.08 / 0.08 | 0.15 / 0.06 / 0.04 |
| 6000 | 27.79 / 27.88 / 27.88 | 0.13 / 0.13 / 0.13 | 0.14 / 0.05 / 0.04 |
| 4000 | 18.11 / 18.13 / 18.27 | 0.17 / 0.15 / 0.15 | 0.12 / 0.05 / 0.03 |
| 3000 | 13.13 / 13.14 / 13.14 | 0.15 / 0.15 / 0.15 | 0.11 / 0.04 / 0.03 |
| 2400 | 10.69 / 10.57 / 10.70 | 0.13 / 0.10 / 0.11 | 0.11 / 0.04 / 0.03 |
| 2000 | 9.24 / 9.24 / 9.30 | 0.10 / 0.10 / 0.11 | 0.10 / 0.04 / 0.03 |
| 1700 | 8.30 / 8.28 / 8.30 | 0.10 / 0.10 / 0.11 | 0.10 / 0.04 / 0.03 |
| 1450 | 7.48 / 7.50 / 7.46 | 0.11 / 0.11 / 0.12 | 0.09 / 0.04 / 0.02 |
| 1200 | 6.42 / 6.49 / 6.48 | 0.14 / 0.15 / 0.14 | 0.09 / 0.03 / 0.02 |
| 1050 | 5.74 / 5.76 / 5.78 | 0.16 / 0.18 / 0.16 | 0.08 / 0.03 / 0.02 |
| 900 | 4.90 / 4.93 / 4.91 | 0.20 / 0.19 / 0.20 | 0.07 / 0.03 / 0.02 |
| 780 | 4.10 / 4.13 / 4.14 | 0.22 / 0.22 / 0.21 | 0.06 / 0.02 / 0.02 |
| 746 | 3.88 / 3.91 / 3.91 | 0.22 / 0.23 / 0.24 | 0.06 / 0.02 / 0.02 |
| 717 | 3.69 / 3.70 / 3.70 | 0.23 / 0.23 / 0.22 | 0.06 / 0.02 / 0.02 |
| 680 | 3.41 / 3.43 / 3.44 | 0.24 / 0.24 / 0.22 | 0.06 / 0.02 / 0.02 |
| 659 | 3.26 / 3.28 / 3.28 | 0.24 / 0.24 / 0.25 | 0.05 / 0.02 / 0.01 |
| 631 | 3.06 / 3.08 / 3.07 | 0.25 / 0.24 / 0.24 | 0.05 / 0.02 / 0.01 |
| 600 | 2.80 / 2.83 / 2.83 | 0.25 / 0.25 / 0.24 | 0.05 / 0.02 / 0.01 |
| 573 | 2.60 / 2.62 / 2.62 | 0.26 / 0.25 / 0.27 | 0.05 / 0.02 / 0.01 |
| 545 | 2.38 / 2.40 / 2.40 | 0.26 / 0.25 / 0.26 | 0.04 / 0.02 / 0.01 |
| 520 | 2.17 / 2.21 / 2.21 | 0.26 / 0.24 / 0.25 | 0.04 / 0.02 / 0.01 |
| 487 | 1.92 / 1.94 / 1.95 | 0.25 / 0.24 / 0.24 | 0.04 / 0.01 / 0.01 |
| 450 | 1.62 / 1.67 / 1.66 | 0.25 / 0.25 / 0.26 | 0.03 / 0.01 / 0.01 |
| 390 | 1.18 / 1.20 / 1.19 | 0.24 / 0.22 / 0.21 | 0.02 / 0.01 / 0.01 |
| 340 | 0.81 / 0.84 / 0.86 | 0.22 / 0.19 / 0.19 | 0.02 / 0.01 / 0.00 |
| 300 | 0.59 / 0.61 / 0.59 | 0.17 / 0.16 / 0.13 | 0.01 / 0.00 / 0.00 |
| 260 | 0.35 / 0.41 / 0.41 | 0.15 / 0.10 / 0.11 | 0.01 / 0.00 / 0.00 |
| 225 | 0.21 / 0.26 / 0.28 | 0.10 / 0.06 / 0.07 | 0.00 / 0.00 / 0.00 |
| 195 | 0.11 / 0.16 / 0.20 | 0.04 / 0.03 / 0.04 | 0.00 / 0.00 / 0.00 |
| 170 | 0.09 / 0.13 / 0.16 | 0.02 / 0.02 / 0.02 | 0.00 / 0.00 / 0.00 |
| 145 | 0.09 / 0.10 / 0.13 | 0.01 / 0.01 / 0.01 | 0.00 / 0.00 / 0.00 |
| 125 | 0.08 / 0.09 / 0.11 | 0.00 / 0.00 / 0.01 | 0.00 / 0.00 / 0.00 |
| 105 | 0.08 / 0.09 / 0.09 | 0.00 / 0.00 / 0.01 | 0.00 / 0.00 / 0.00 |
| 90 | 0.08 / 0.09 / 0.09 | 0.00 / 0.00 / 0.00 | 0.00 / 0.00 / 0.00 |
| 75 | 0.08 / 0.09 / 0.09 | 0.00 / 0.00 / 0.00 | 0.00 / 0.00 / 0.00 |
| 62 | 0.08 / 0.08 / 0.09 | 0.00 / 0.00 / 0.00 | 0.00 / 0.00 / 0.00 |
| 50 | 0.08 / 0.08 / 0.09 | 0.00 / 0.00 / 0.01 | 0.00 / 0.00 / 0.00 |
| 40 | 0.08 / 0.08 / 0.08 | 0.00 / 0.00 / 0.00 | 0.00 / 0.00 / 0.00 |
